# A search under pressure: BaReMo5

DFT here is VASP in r²SCAN+rVV10.

S1 at 10 GPa, as DFT relaxed it:
P4mm; a 4.385, b 4.385, c 39.017, α 90.0, β 90.0, γ 90.0
Ba 1a 0.000 0.000 0.034
Ba 1a 0.000 0.000 0.134
Ba 1a 0.000 0.000 0.224
Ba 1b 0.500 0.500 0.996
Ba 1b 0.500 0.500 0.085
Ba 1b 0.500 0.500 0.185
Re 1b 0.500 0.500 0.890
Re 1a 0.000 0.000 0.649
Re 1a 0.000 0.000 0.490
Re 1b 0.500 0.500 0.259
Re 1a 0.000 0.000 0.960
Re 1a 0.000 0.000 0.329
Mo 2c 0.500 0.000 0.848
Mo 2c 0.500 0.000 0.928
Mo 1b 0.500 0.500 0.729
Mo 2c 0.500 0.000 0.769
Mo 1b 0.500 0.500 0.809
Mo 2c 0.500 0.000 0.609
Mo 1b 0.500 0.500 0.650
Mo 2c 0.500 0.000 0.689
Mo 1b 0.500 0.500 0.491
Mo 2c 0.500 0.000 0.530
Mo 1b 0.500 0.500 0.570
Mo 2c 0.500 0.000 0.371
Mo 1b 0.500 0.500 0.411
Mo 2c 0.500 0.000 0.450
Mo 2c 0.000 0.500 0.291
Mo 1b 0.500 0.500 0.332
Mo 1a 0.000 0.000 0.887
Mo 1a 0.000 0.000 0.728
Mo 1a 0.000 0.000 0.808
Mo 1a 0.000 0.000 0.569
Mo 1a 0.000 0.000 0.409
Ba has 10 or 13 neighbours at 2.90–3.89 Å; Re has 10 to 14 neighbours at 2.52–3.40 Å; Mo has 8 or 14 neighbours at 2.52–3.43 Å (uncounted ones from 3.10).

VASP's OSZICAR for S1 at 10 GPa, and the stress from its OUTCAR, to which the script adds a correction for the finite basis (the Pulay stress):
DAV:   8    -0.129024222936E+04   -0.15621E+01   -0.12142E+01 19170   0.752E+00    0.887E+01
DAV:   9    -0.129123853392E+04   -0.99630E+00   -0.51941E+00 19275   0.366E+00    0.899E+01
DAV:  10    -0.128896615218E+04    0.22724E+01   -0.24971E+00 16665   0.409E+00    0.894E+01
DAV:  11    -0.128978636788E+04   -0.82022E+00   -0.77368E-01 18135   0.160E+00    0.895E+01
DAV:  12    -0.128857771113E+04    0.12087E+01   -0.37860E-01 16905   0.166E+00    0.884E+01
DAV:  13    -0.128946149217E+04   -0.88378E+00   -0.23784E-01 18975   0.153E+00    0.896E+01
DAV:  14    -0.128900586280E+04    0.45563E+00   -0.26691E-01 17520   0.179E+00    0.857E+01
DAV:  15    -0.128621438707E+04    0.27915E+01   -0.12605E+00 16605   0.364E+00    0.763E+01
DAV:  16    -0.128293185805E+04    0.32825E+01   -0.33698E+00 17280   0.472E+00    0.589E+01
DAV:  17    -0.128281993371E+04    0.11192E+00   -0.65005E-01 17265   0.249E+00    0.576E+01
DAV:  18    -0.128214157216E+04    0.67836E+00   -0.88858E-01 16590   0.411E+00    0.491E+01
DAV:  19    -0.128261725603E+04   -0.47568E+00   -0.16191E+01 16170   0.122E+01    0.420E+01
DAV:  20    -0.128204507635E+04    0.57218E+00   -0.55330E+00 18090   0.774E+00    0.296E+01
DAV:  21    -0.128193706272E+04    0.10801E+00   -0.86991E-01 18120   0.295E+00    0.292E+01
DAV:  22    -0.128192093639E+04    0.16126E-01   -0.12456E-01 18150   0.108E+00    0.290E+01
DAV:  23    -0.128244079051E+04   -0.51985E+00   -0.15478E-01 17625   0.123E+00    0.298E+01
DAV:  24    -0.128249019631E+04   -0.49406E-01   -0.54493E-02 18540   0.787E-01    0.301E+01
DAV:  25    -0.128251511199E+04   -0.24916E-01   -0.24782E-02 18255   0.527E-01    0.296E+01
DAV:  26    -0.128254823864E+04   -0.33127E-01   -0.24052E-02 17265   0.744E-01    0.320E+01
DAV:  27    -0.128180176279E+04    0.74648E+00   -0.11387E+00 16230   0.361E+00    0.415E+01
DAV:  28    -0.128213323520E+04   -0.33147E+00   -0.30162E-01 18780   0.219E+00    0.378E+01
DAV:  29    -0.128232747876E+04   -0.19424E+00   -0.10041E-01 16830   0.119E+00    0.361E+01
DAV:  30    -0.128278153382E+04   -0.45406E+00   -0.36926E-01 16770   0.232E+00    0.371E+01
DAV:  31    -0.128447285390E+04   -0.16913E+01   -0.28137E+00 16770   0.738E+00    0.238E+01
DAV:  32    -0.128339074889E+04    0.10821E+01   -0.10598E+00 18165   0.365E+00    0.265E+01
DAV:  33    -0.128324857511E+04    0.14217E+00   -0.19734E+00 16815   0.427E+00    0.298E+01
DAV:  34    -0.128307665659E+04    0.17192E+00   -0.67369E-01 17205   0.252E+00    0.292E+01
DAV:  35    -0.128318627557E+04   -0.10962E+00   -0.10824E-01 17625   0.122E+00    0.290E+01
DAV:  36    -0.128155617242E+04    0.16301E+01   -0.43811E-01 16470   0.239E+00    0.204E+01
DAV:  37    -0.127998666994E+04    0.15695E+01   -0.13860E+00 17205   0.399E+00    0.134E+01
DAV:  38    -0.127986908381E+04    0.11759E+00   -0.44182E-01 18000   0.181E+00    0.113E+01
DAV:  39    -0.127971803461E+04    0.15105E+00   -0.10577E-01 17445   0.967E-01    0.103E+01
DAV:  40    -0.127955426092E+04    0.16377E+00   -0.81106E-02 16335   0.107E+00    0.990E+00
DAV:  41    -0.127959157289E+04   -0.37312E-01   -0.63632E-02 18210   0.902E-01    0.132E+01
DAV:  42    -0.127923973820E+04    0.35183E+00   -0.21826E-01 16215   0.172E+00    0.104E+01
DAV:  43    -0.127922231459E+04    0.17424E-01   -0.10908E-01 18960   0.980E-01    0.104E+01
DAV:  44    -0.127921461036E+04    0.77042E-02   -0.21951E-02 17775   0.499E-01    0.102E+01
DAV:  45    -0.127919926215E+04    0.15348E-01   -0.88531E-03 18915   0.297E-01    0.881E+00
DAV:  46    -0.127909409137E+04    0.10517E+00   -0.14783E-01 16185   0.161E+00    0.461E+00
DAV:  47    -0.127911095003E+04   -0.16859E-01   -0.13730E-01 19215   0.141E+00    0.281E+00
DAV:  48    -0.127911059268E+04    0.35735E-03   -0.33176E-02 16710   0.624E-01    0.311E+00
DAV:  49    -0.127911129956E+04   -0.70688E-03   -0.32304E-03 18555   0.117E-01    0.298E+00
DAV:  50    -0.127910787574E+04    0.34238E-02   -0.99915E-04 15825   0.156E-01    0.304E+00
DAV:  51    -0.127910480493E+04    0.30708E-02   -0.51661E-03 16800   0.326E-01    0.283E+00
DAV:  52    -0.127909839619E+04    0.64087E-02   -0.40699E-02 16830   0.107E+00    0.465E+00
DAV:  53    -0.127909782165E+04    0.57455E-03   -0.14563E-02 17820   0.431E-01    0.301E+00
DAV:  54    -0.127909800721E+04   -0.18556E-03   -0.76248E-03 18360   0.260E-01    0.286E+00
DAV:  55    -0.127909626675E+04    0.17405E-02   -0.17543E-03 16515   0.219E-01    0.235E+00
DAV:  56    -0.127909470321E+04    0.15635E-02   -0.14817E-03 16455   0.163E-01    0.165E+00
DAV:  57    -0.127909313317E+04    0.15700E-02   -0.51454E-03 17280   0.307E-01    0.136E+00
DAV:  58    -0.127909229317E+04    0.83999E-03   -0.25659E-03 18870   0.232E-01    0.149E+00
DAV:  59    -0.127909187021E+04    0.42296E-03   -0.12598E-03 18345   0.109E-01    0.132E+00
DAV:  60    -0.127909168724E+04    0.18297E-03   -0.43630E-04 18015   0.660E-02    0.117E+00
DAV:  61    -0.127909125083E+04    0.43642E-03   -0.41464E-04 16635   0.797E-02    0.672E-01
DAV:  62    -0.127909123388E+04    0.16947E-04   -0.11291E-03 17865   0.138E-01    0.434E-01
DAV:  63    -0.127909111537E+04    0.11851E-03   -0.33413E-04 16905   0.824E-02    0.416E-01
DAV:  64    -0.127909098204E+04    0.13333E-03   -0.17552E-04 13515   0.583E-02    0.349E-01
DAV:  65    -0.127909087576E+04    0.10627E-03   -0.24921E-04 16605   0.555E-02    0.275E-01
DAV:  66    -0.127909086766E+04    0.81012E-05   -0.34798E-05  9240   0.241E-02
   1 F= -.12790909E+04 E0= -.12790066E+04  d E =-.168507E+00
  in kB      94.28755    94.28755    94.22438     0.00000     0.00000     0.00000
  external pressure =       94.27 kB  Pullay stress =        0.00 kB

S13 at 10 GPa, as DFT relaxed it:
P-4m2; a 4.386, b 4.386, c 38.973, α 90.0, β 90.0, γ 90.0
Ba 2g 0.000 0.500 0.975
Ba 2g 0.000 0.500 0.886
Ba 2g 0.000 0.500 0.075
Re 2g 0.500 0.000 0.219
Re 2f 0.500 0.500 0.340
Re 2g 0.500 0.000 0.851
Mo 2f 0.500 0.500 0.261
Mo 2f 0.500 0.500 0.181
Mo 2g 0.500 0.000 0.380
Mo 2g 0.000 0.500 0.302
Mo 2g 0.500 0.000 0.300
Mo 1c 0.500 0.500 0.500
Mo 2g 0.500 0.000 0.460
Mo 2f 0.500 0.500 0.420
Mo 2g 0.500 0.000 0.619
Mo 2e 0.000 0.000 0.580
Mo 2g 0.500 0.000 0.540
Mo 2e 0.000 0.000 0.819
Mo 2g 0.500 0.000 0.777
Mo 2e 0.000 0.000 0.261
Mo 2e 0.000 0.000 0.340
Mo 1d 0.000 0.000 0.500
Ba has 10 or 13 neighbours at 2.88–3.90 Å; Re has 10 to 14 neighbours at 2.52–3.40 Å; Mo has 8 or 14 neighbours at 2.52–3.43 Å (uncounted ones from 3.10).

VASP's OSZICAR for S13 at 10 GPa, and the stress from its OUTCAR, to which the script adds a correction for the finite basis (the Pulay stress):
       N       E                     dE             d eps       ncg     rms          rms(c)
DAV:   1     0.131435363161E+05    0.13144E+05   -0.31277E+05 10650   0.216E+03
DAV:   2     0.101654489285E+04   -0.12127E+05   -0.11598E+05 11145   0.111E+03
DAV:   3    -0.137323254100E+04   -0.23898E+04   -0.23055E+04 16605   0.402E+02
DAV:   4    -0.162465541021E+04   -0.25142E+03   -0.23065E+03 17760   0.155E+02
DAV:   5    -0.166574295324E+04   -0.41088E+02   -0.35671E+02 18480   0.446E+01
DAV:   6    -0.167220364758E+04   -0.64607E+01   -0.59153E+01 20460   0.177E+01    0.141E+02
DAV:   7    -0.130308649072E+04    0.36912E+03   -0.93071E+01 14625   0.362E+01    0.125E+02
DAV:   8    -0.129793543705E+04    0.51511E+01   -0.90534E+01 16425   0.268E+01    0.115E+02
DAV:   9    -0.127996622566E+04    0.17969E+02   -0.63826E+01 15960   0.226E+01    0.749E+01
DAV:  10    -0.128179020623E+04   -0.18240E+01   -0.87462E+01 16260   0.276E+01    0.288E+01
DAV:  11    -0.128258127791E+04   -0.79107E+00   -0.10101E+01 19335   0.103E+01    0.268E+01
DAV:  12    -0.128308204333E+04   -0.50077E+00   -0.11954E+00 19125   0.364E+00    0.243E+01
DAV:  13    -0.127988899783E+04    0.31930E+01   -0.26976E+00 16830   0.514E+00    0.251E+01
DAV:  14    -0.127972125311E+04    0.16774E+00   -0.23909E+00 18885   0.400E+00    0.205E+01
DAV:  15    -0.127919794713E+04    0.52331E+00   -0.22202E+00 17565   0.508E+00    0.151E+01
DAV:  16    -0.127926747720E+04   -0.69530E-01   -0.26863E+00 16185   0.594E+00    0.667E+00
DAV:  17    -0.127911634743E+04    0.15113E+00   -0.49830E-01 16965   0.273E+00    0.401E+00
DAV:  18    -0.127904451582E+04    0.71832E-01   -0.35117E-01 18300   0.165E+00    0.486E+00
DAV:  19    -0.127903744495E+04    0.70709E-02   -0.79342E-02 17760   0.748E-01    0.376E+00
DAV:  20    -0.127902516301E+04    0.12282E-01   -0.21121E-02 17895   0.485E-01    0.341E+00
DAV:  21    -0.127900970106E+04    0.15462E-01   -0.71136E-02 15840   0.704E-01    0.218E+00
DAV:  22    -0.127901227257E+04   -0.25715E-02   -0.34942E-02 18135   0.529E-01    0.151E+00
DAV:  23    -0.127900768049E+04    0.45921E-02   -0.13605E-02 17220   0.423E-01    0.132E+00
DAV:  24    -0.127900683690E+04    0.84359E-03   -0.50441E-03 17745   0.229E-01    0.105E+00
DAV:  25    -0.127900580148E+04    0.10354E-02   -0.44793E-03 16605   0.211E-01    0.721E-01
DAV:  26    -0.127900513405E+04    0.66744E-03   -0.25961E-03 17295   0.159E-01    0.594E-01
DAV:  27    -0.127900523676E+04   -0.10272E-03   -0.13897E-03 16530   0.877E-02    0.318E-01
DAV:  28    -0.127900522757E+04    0.91969E-05   -0.54604E-04 15975   0.581E-02    0.331E-01
DAV:  29    -0.127900520144E+04    0.26129E-04   -0.51495E-05 10410   0.278E-02    0.300E-01
DAV:  30    -0.127900514392E+04    0.57516E-04   -0.29373E-04 14820   0.425E-02    0.217E-01
DAV:  31    -0.127900513005E+04    0.13877E-04   -0.89419E-05 12255   0.308E-02    0.148E-01
DAV:  32    -0.127900512568E+04    0.43647E-05   -0.14389E-05  7710   0.199E-02
   1 F= -.12790051E+04 E0= -.12789181E+04  d E =-.173954E+00
  in kB      93.82502    93.82502    94.21888     0.00000     0.00000     0.00000
  external pressure =       93.96 kB  Pullay stress =        0.00 kB

Re at 10 GPa, as DFT relaxed it:
P63/mmc; a 2.735, b 2.735, c 4.407, α 90.0, β 90.0, γ 120.0
Re 2c 0.333 0.667 0.250
Re has 12 neighbours at 2.71–2.73 Å.

VASP's OSZICAR for Re at 10 GPa, and the stress from its OUTCAR, to which the script adds a correction for the finite basis (the Pulay stress):
       N       E                     dE             d eps       ncg     rms          rms(c)
DAV:   1    -0.107732846390E+03   -0.10773E+03   -0.10622E+00  6784   0.100E+01    0.292E+01
DAV:   2    -0.107717530233E+03    0.15316E-01   -0.21328E-02  7552   0.116E+00    0.282E+01
DAV:   3    -0.107716319941E+03    0.12103E-02   -0.37931E-02  7056   0.144E+00    0.866E+00
DAV:   4    -0.107714057490E+03    0.22625E-02   -0.50906E-03  7096   0.676E-01    0.509E+00
DAV:   5    -0.107714213090E+03   -0.15560E-03   -0.27282E-04  7204   0.167E-01    0.200E+00
DAV:   6    -0.107714185380E+03    0.27710E-04   -0.27058E-05  7292   0.546E-02    0.699E-01
DAV:   7    -0.107714169474E+03    0.15906E-04   -0.43556E-06  7012   0.220E-02    0.472E-02
DAV:   8    -0.107714167981E+03    0.14927E-05   -0.20254E-08  3716   0.157E-03    0.119E-02
DAV:   9    -0.107714167427E+03    0.55478E-06   -0.91870E-09  3624   0.819E-04
   1 F= -.10771417E+03 E0= -.10771090E+03  d E =-.652531E-02
  in kB      80.01173    80.01173   110.63009    -0.00000     0.00000     0.00000
  external pressure =       90.22 kB  Pullay stress =        0.00 kB

Mo at 10 GPa, as DFT relaxed it:
Im-3m; a 3.111, b 3.111, c 3.111, α 90.0, β 90.0, γ 90.0
Mo 2a 0.000 0.000 0.000
Mo has 14 neighbours at 2.69–3.11 Å.

VASP's OSZICAR for Mo at 10 GPa, and the stress from its OUTCAR, to which the script adds a correction for the finite basis (the Pulay stress):
       N       E                     dE             d eps       ncg     rms          rms(c)
DAV:   1    -0.266267503185E+02   -0.26627E+02   -0.16397E-01  7504   0.367E+00    0.482E-01
DAV:   2    -0.266270498291E+02   -0.29951E-03   -0.31586E-03  9424   0.577E-01    0.225E-01
DAV:   3    -0.266273368933E+02   -0.28706E-03   -0.43430E-04  9288   0.244E-01    0.690E-02
DAV:   4    -0.266273919248E+02   -0.55031E-04   -0.39598E-05  7528   0.528E-02    0.273E-02
DAV:   5    -0.266273995547E+02   -0.76299E-05   -0.85521E-06  7032   0.192E-02    0.458E-03
DAV:   6    -0.266274007213E+02   -0.11666E-05   -0.41021E-07  8160   0.504E-03    0.147E-03
DAV:   7    -0.266274005998E+02    0.12155E-06   -0.51921E-08  5056   0.201E-03
   1 F= -.26627401E+02 E0= -.26625667E+02  d E =-.346698E-02
  in kB      91.63978    91.63978    91.63978     0.00000     0.00000     0.00000
  external pressure =       91.64 kB  Pullay stress =        0.00 kB

Ba at 10 GPa, as DFT relaxed it:
Fm-3m; a 5.128, b 5.128, c 5.128, α 90.0, β 90.0, γ 90.0
Ba 4a 0.000 0.000 0.000
Ba has 12 neighbours at 3.63 Å.

VASP's OSZICAR for Ba at 10 GPa, and the stress from its OUTCAR, to which the script adds a correction for the finite basis (the Pulay stress):
       N       E                     dE             d eps       ncg     rms          rms(c)
DAV:   1    -0.266677863695E+02   -0.26668E+02   -0.24823E-01  3888   0.165E+00    0.457E-01
DAV:   2    -0.266681786624E+02   -0.39229E-03   -0.45515E-03  5120   0.232E-01    0.260E-01
DAV:   3    -0.266684128001E+02   -0.23414E-03   -0.13972E-03  4544   0.120E-01    0.557E-02
DAV:   4    -0.266684506642E+02   -0.37864E-04   -0.61736E-05  5712   0.253E-02    0.488E-02
DAV:   5    -0.266684548771E+02   -0.42129E-05   -0.77703E-05  4752   0.263E-02    0.318E-02
DAV:   6    -0.266684570457E+02   -0.21687E-05   -0.29081E-06  4976   0.569E-03    0.143E-02
DAV:   7    -0.266684585641E+02   -0.15184E-05   -0.11495E-06  4752   0.311E-03    0.107E-03
DAV:   8    -0.266684592445E+02   -0.68045E-06   -0.13928E-07  3808   0.130E-03    0.158E-03
DAV:   9    -0.266684591066E+02    0.13796E-06   -0.38616E-08  3008   0.585E-04
   1 F= -.26668459E+02 E0= -.26664748E+02  d E =-.742141E-02
  in kB      95.18878    95.18878    95.18878    -0.00000    -0.00000    -0.00000
  external pressure =       95.19 kB  Pullay stress =        0.00 kB
